# The study of a defect in HSE06 for S1: AgB3PbF12

Its self-consistent runs, the preliminary ones and those for corrections included. Energies and band edges depend on the cutoff and k-points, and different programs and functionals share no zero. A gap that is reported also takes in k-points off these meshes
| Program | Functional | Cutoff (eV) | Cell | Å³/atom | k-points | Energy (eV) | Band edges on its mesh (eV) | Pressure (GPa) | Largest force (eV/Å) |
| --- | --- | --- | --- | --- | --- | --- | --- | --- | --- |
| Our DFT code | r2scan+rvv10 | 500 | Ag2Pb2B6F24 | 12.585 | 10 | −59429.87118 | 2.7195 7.1171 | −0.163 | 0.0809 |
| Our DFT code | r2scan+rvv10 | 500 | Ag2Pb2B6F24 | 12.587 | 10 | −59429.87269 | 2.7180 7.1152 | 0.001 | 0.0020 |
| Our DFT code | r2scan+rvv10 | 500 | Ag2Pb2B6F24 | 12.587 | 32 | −59429.87293 | 2.7178 7.1158 | 0.001 | 0.0019 |
| Our DFT code | r2scan (the frozen core as stored) | 500 | Ag2Pb2B6F24 | 12.587 | 10 | −59449.31250 | 2.7198 7.1737 | 0.924 | 0.0512 |
| Our DFT code | r2scan (the frozen core as stored) | 500 | Ag2Pb2B6F24 | 12.587 | 32 | −59449.31273 | 2.7196 7.1744 | 0.924 | 0.0512 |
| Our DFT code | r2scan (the frozen core as stored) | 500 | Ag2Pb2B6F24 | 12.587 | 32 | −59449.31273 | 2.7196 7.1744 |  |  |
| Our DFT code | hse06 (the frozen core as stored) | 500 | Ag2Pb2B6F24 | 12.587 | 8 | −59363.40570 | 1.5510 7.6601 |  |  |
| Our DFT code | r2scan (the frozen core as stored) | 500 | Ag2Pb2B6F24 | 12.587 | 24 | −59449.31270 | 2.7198 7.1737 | 0.924 | 0.0512 |
| VASP | r2scan | 420 | Ag2Pb2B6F24 | 12.587 | 24 | −368.78372 |  | −4.035 | 0.1807 |
| VASP | r2scan+rvv10 | 420 | Ag2Pb2B6F24 | 12.587 | 24 | −360.72910 |  | −4.962 | 0.2231 |
| Our DFT code | r2scan | 500 | Ag2Pb2B6F24 | 12.587 | 10 | −59449.31719 | 2.7204 7.1745 | 0.959 | 0.0413 |
| Our DFT code | r2scan | 500 | Ag2Pb2B6F24 | 12.587 | 32 | −59449.31743 | 2.7202 7.1752 | 0.959 | 0.0414 |
| Our DFT code | r2scan | 500 | Ag2Pb2B6F24 | 12.587 | 10 | −59449.31719 | 2.7204 7.1745 |  |  |
| Our DFT code | r2scan | 500 | Ag2Pb2B6F24 | 12.587 | 13 | −59449.31719 | 2.7205 7.1745 |  |  |

Its other runs
| Program | Run | Functional | Cutoff or basis | Atoms | k-mesh | Charge | Energy (eV) | Levels round the gap (eV) |
| --- | --- | --- | --- | --- | --- | --- | --- | --- |
| VASP | supercell | pbesol | 420 eV | 102 | one point |  | −576.52039 | −0.234 −0.202 3.558 3.779 |
| VASP | supercell | pbesol | 420 eV | 101 | one point | +1 | −571.93516 | −0.204 −0.178 2.993 3.634 |
| VASP | supercell | pbesol | 420 eV | 101 | one point | +1 | −571.94680 | −0.206 −0.190 3.474 3.710 |
| VASP | supercell | pbesol | 420 eV | 101 | one point | +1 | −571.95873 | −0.235 −0.209 3.476 3.678 |
| VASP | supercell | pbesol | 420 eV | 101 | one point | -1 | −565.97283 | −0.197 2.212 3.351 3.624 |
| VASP | supercell | pbesol | 420 eV | 101 | one point | -3 | −562.02883 | 0.810 2.212 3.307 4.314 |
| VASP | supercell | pbesol | 420 eV | 101 | one point | -2 | −564.59330 | 1.583 2.366 3.865 4.205; 0.516 1.664 3.522 3.877 |
| VASP | supercell | pbesol | 420 eV | 101 | one point | -2 | −564.53164 | 1.584 2.354 3.837 4.124; 0.493 1.661 3.512 3.849 |
| VASP | supercell | pbesol | 420 eV | 101 | one point |  | −569.49997 | −0.064 2.062 3.770 4.060; −0.082 0.024 2.551 3.829 |
| VASP | supercell | pbesol | 420 eV | 101 | one point |  | −568.49039 | −0.117 2.030 3.304 3.646; −0.188 −0.116 3.084 3.514 |
| VASP | supercell | pbesol | 420 eV | 101 | one point |  | −569.50078 | −0.065 2.059 3.768 4.061; −0.077 0.018 2.547 3.831 |
| VASP | supercell | r2scan+rvv10 | 420 eV | 102 | one point |  | −1082.29623 | −0.164 −0.149 4.191 4.419 |
| VASP | supercell | r2scan+rvv10 | 420 eV | 101 | one point | +1 | −1076.77941 | −0.161 −0.150 4.100 4.301 |
| VASP | supercell | r2scan+rvv10 | 420 eV | 101 | one point | -1 | −1070.24891 | −0.144 2.355 4.001 4.264 |
| VASP | supercell | r2scan+rvv10 | 420 eV | 101 | one point |  | −1073.15678 | −0.057 1.895 3.945 4.277; −0.134 −0.057 3.726 4.138 |
